# A comparison of magnetic orders under pressure for S87: NiH2BrN

Its self-consistent runs, the preliminary ones and those for corrections included. Energies and band edges depend on the cutoff and k-points, and different programs and functionals share no zero. A gap that is reported also takes in k-points off these meshes
| Program | Functional | Cutoff (eV) | Cell | Å³/atom | k-points | Energy (eV) | Band edges on its mesh (eV) | Pressure (GPa) | Largest force (eV/Å) |
| --- | --- | --- | --- | --- | --- | --- | --- | --- | --- |
| Our DFT code | r2scan+rvv10 (spin) | 500 | Ni4N4H8Br4 | 12.734 | 36 | −36216.02518 | 4.8863 6.1050 | −0.134 | 0.0007 |
| Our DFT code | r2scan+rvv10 (spin) | 500 | Ni4N4H8Br4 | 12.862 | 36 | −36216.02305 | 4.7523 5.9869 | −0.439 | 0.0001 |
| Our DFT code | r2scan+rvv10 (spin) | 500 | Ni4N4H8Br4 | 12.862 | 36 | −36216.01410 | 4.7460 5.9877 | −0.541 | 0.0000 |
| Our DFT code | r2scan+rvv10 (spin) | 500 | Ni4N4H8Br4 | 12.862 | 36 | −36216.01788 | 4.7778 6.0014 | −0.320 | 0.0000 |
| Our DFT code | r2scan+rvv10 (spin) | 500 | Ni4N4H8Br4 | 12.482 | 36 | −36216.02207 | 5.1298 6.3271 | 0.438 | 0.0010 |
| Our DFT code | r2scan+rvv10 (spin) | 500 | Ni4N4H8Br4 | 12.991 | 36 | −36216.01143 | 4.6482 5.8877 | −0.620 | 0.0009 |
| Our DFT code | r2scan+rvv10 (spin) | 500 | Ni4N4H8Br4 | 12.482 | 36 | −36216.02207 | 5.1306 6.3274 | 0.443 | 0.0010 |
| Our DFT code | r2scan+rvv10 (spin) | 500 | Ni4N4H8Br4 | 12.991 | 36 | −36216.01142 | 4.6474 5.8874 | −0.625 | 0.0009 |
| Our DFT code | r2scan+rvv10 (spin) | 500 | Ni4N4H8Br4 | 12.482 | 75 | −36216.02206 | 5.1436 6.3245 | 0.443 | 0.0010 |
| Our DFT code | r2scan+rvv10 (spin) | 500 | Ni4N4H8Br4 | 12.734 | 75 | −36216.02519 | 4.8982 6.1016 | −0.134 | 0.0007 |
| Our DFT code | r2scan+rvv10 (spin) | 500 | Ni4N4H8Br4 | 12.991 | 75 | −36216.01138 | 4.6583 5.8835 | −0.625 | 0.0010 |
| Our DFT code | r2scan+rvv10 (spin) | 500 | Ni4N4H8Br4 | 12.482 | 75 | −36215.80274 |  | 0.951 | 0.2085 |
| Our DFT code | r2scan+rvv10 (spin) | 500 | Ni4N4H8Br4 | 12.734 | 75 | −36215.81336 |  | 0.358 | 0.2033 |
| Our DFT code | r2scan+rvv10 (spin) | 500 | Ni4N4H8Br4 | 12.991 | 75 | −36215.80564 |  | −0.150 | 0.1983 |
